# Self-consistent phonons for SrHN: Sr2HSN

Its self-consistent runs, the preliminary ones and those for corrections included. Energies and band edges depend on the cutoff and k-points, and different programs and functionals share no zero. A gap that is reported also takes in k-points off these meshes
| Program | Functional | Cutoff (eV) | Cell | Å³/atom | k-points | Energy (eV) | Band edges on its mesh (eV) | Pressure (GPa) | Largest force (eV/Å) |
| --- | --- | --- | --- | --- | --- | --- | --- | --- | --- |
| Our DFT code | r2scan+rvv10 | 500 | Sr4N4H4 | 13.619 | 18 | −15826.59466 | 7.3809 9.7186 | 0.043 | 0.0231 |
| Our DFT code | r2scan+rvv10 | 500 | Sr4N4H4 | 13.642 | 18 | −15826.59494 | 7.3619 9.6994 | −0.010 | 0.0065 |
| Our DFT code | r2scan+rvv10 | 500 | Sr4N4H4 | 13.642 | 54 | −15826.59536 | 7.3618 9.6994 | −0.009 | 0.0063 |
| Our DFT code | r2scan+rvv10 | 500 | Sr4N4H4 | 13.642 | 32 | −15826.59537 | 7.2729 9.7853 | −0.009 | 0.0065 |
| Our DFT code | r2scan+rvv10 | 500 | Sr16N16H16 | 14.250 | 8 | −63300.38195 | 6.8598 9.3145 | −0.564 | 7.4656 |
| Our DFT code | r2scan+rvv10 | 500 | Sr16N16H16 | 14.250 | 8 | −63301.18380 | 6.9435 9.1898 | −1.457 | 10.0797 |
| Our DFT code | r2scan+rvv10 | 500 | Sr16N16H16 | 14.250 | 8 | −63301.02545 | 6.8610 9.3967 | −0.098 | 7.8177 |
| Our DFT code | r2scan+rvv10 | 500 | Sr16N16H16 | 14.250 | 8 | −63301.31049 | 6.8301 9.3543 | 0.522 | 9.6514 |
| Our DFT code | r2scan+rvv10 | 500 | Sr16N16H16 | 14.250 | 8 | −63299.36188 | 6.8514 9.1888 | −1.325 | 6.9910 |
| Our DFT code | r2scan+rvv10 | 500 | Sr16N16H16 | 14.250 | 8 | −63301.16680 | 7.0250 9.3617 | −0.862 | 9.2819 |
| Our DFT code | r2scan+rvv10 | 500 | Sr16N16H16 | 14.250 | 8 | −63300.98637 | 6.8701 9.2775 | −0.463 | 4.7664 |
| Our DFT code | r2scan+rvv10 | 500 | Sr16N16H16 | 14.250 | 8 | −63301.65213 | 6.8511 9.2758 | −3.019 | 4.9682 |
| Our DFT code | r2scan+rvv10 | 500 | Sr16N16H16 | 14.250 | 8 | −63302.16508 | 6.8935 9.3890 | −0.753 | 6.7324 |
| Our DFT code | r2scan+rvv10 | 500 | Sr16N16H16 | 14.250 | 8 | −63301.86626 | 6.8394 9.4196 | 0.160 | 7.2022 |
| Our DFT code | r2scan+rvv10 | 500 | Sr16N16H16 | 14.250 | 8 | −63301.36166 | 6.8556 9.2308 | −2.695 | 5.5425 |
| Our DFT code | r2scan+rvv10 | 500 | Sr16N16H16 | 14.250 | 8 | −63299.76864 | 6.8125 9.3464 | 1.474 | 18.5398 |
